# A swap for F3-1: Zn5SbSe4SCl3

Its self-consistent runs, the preliminary ones and those for corrections included. Energies and band edges depend on the cutoff and k-points, and different programs and functionals share no zero. A gap that is reported also takes in k-points off these meshes
| Program | Functional | Cutoff (eV) | Cell | Å³/atom | k-points | Energy (eV) | Band edges on its mesh (eV) | Pressure (GPa) | Largest force (eV/Å) |
| --- | --- | --- | --- | --- | --- | --- | --- | --- | --- |
| Our DFT code | r2scan+rvv10 | 500 | Zn5Sb1Se4S1Cl3 | 24.535 | 12 | −49193.58068 | 5.1471 7.1670 | −0.089 | 0.0278 |
| Our DFT code | r2scan+rvv10 | 500 | Zn5Sb1Se4S1Cl3 | 24.516 | 12 | −49193.58105 | 5.1495 7.1832 | 0.002 | 0.0010 |
| Our DFT code | r2scan+rvv10 | 500 | Zn5Sb1Se4S1Cl3 | 24.516 | 39 | −49193.58178 | 5.1822 7.1138 | 0.001 | 0.0020 |
| Our DFT code | r2scan+rvv10 | 500 | Zn30Sb6Se24S6Cl18 | 24.516 | 2 | −295160.49682 | 5.1834 7.2249 | 0.159 | 0.0134 |
| Our DFT code | r2scan+rvv10 (spin) | 500 | Zn30Sb6Se24S6Cl18 | 24.516 | 2 | −295160.49682 | 5.1834 7.2249 | 0.159 | 0.0135 |
| Our DFT code | r2scan+rvv10 | 500 | Zn30Sb6Se24S6Cl18 | 24.516 | 2 | −295160.29228 | 5.1578 7.2213 | 0.187 | 0.0146 |
| Our DFT code | r2scan+rvv10 (spin) | 500 | Zn30Sb6Se24S6Cl18 | 24.516 | 2 | −295160.29228 | 5.1578 7.2213 | 0.187 | 0.0146 |
| Our DFT code | r2scan+rvv10 | 500 | Zn30Sb6Se24S6Cl18 | 24.516 | 2 | −295159.90963 | 5.2583 7.0606 | 0.198 | 0.0204 |
| Our DFT code | r2scan+rvv10 (spin) | 500 | Zn30Sb6Se24S6Cl18 | 24.516 | 2 | −295159.90963 | 5.2583 7.0606 | 0.198 | 0.0204 |
| Our DFT code | r2scan+rvv10 | 500 | Zn5Sb1Se4S1Cl3 | 24.516 | 25 | −49193.58161 | 5.1731 7.1831 | 0.001 | 0.0021 |
| Our DFT code | r2scan+rvv10 | 500 | Zn5Sb1Se4S1Cl3 | 24.516 | 12 | −49193.58105 | 5.1495 7.1832 |  |  |
| Our DFT code | r2scan+rvv10 | 500 | Zn5Sb1Se4S1Cl3 | 24.516 | 8 | −49193.57777 | 5.1518 7.1841 | 0.003 | 0.0093 |
| Our DFT code | r2scan+rvv10 | 500 | Zn30Sb6Se24S6Cl18 | 24.516 | 8 | −295160.52741 | 5.1808 7.1563 | 0.155 | 0.0122 |
| Our DFT code | r2scan+rvv10 | 500 | Zn30Sb6Se24S6Cl18 | 24.516 | 2 | −295161.46683 | 5.1533 7.1889 | −0.003 | 0.0100 |
